# A search under pressure: NaInAgHgO2

DFT here is VASP in r²SCAN+rVV10.

S288 at 10.5 GPa, as DFT relaxed it:
P-1; a 3.124, b 5.574, c 19.185, α 84.1, β 89.1, γ 89.5
Na 2i 0.251 0.746 0.500
Na 2i 0.710 0.833 0.769
In 2i 0.739 0.535 0.638
In 2i 0.765 0.962 0.366
Ag 2i 0.501 0.751 0.998
Ag 2i 0.541 0.671 0.207
Hg 2i 0.001 0.537 0.894
Hg 2i 0.991 0.965 0.107
O 2i 0.231 0.687 0.697
O 2i 0.274 0.823 0.306
O 2i 0.757 0.607 0.425
O 2i 0.743 0.888 0.574
Na has 3 or 6 O at 2.25–2.36 Å; In has 6 O at 2.14–2.20 Å; Ag has 0 or 2 O at 2.29–2.66 Å.

VASP's OSZICAR for S288 at 10.5 GPa, and the stress from its OUTCAR, to which the script adds a correction for the finite basis (the Pulay stress):
       N       E                     dE             d eps       ncg     rms          rms(c)
DAV:   1    -0.445278781383E+03   -0.44528E+03   -0.55349E+00 42208   0.213E+01    0.464E+00
DAV:   2    -0.445240600615E+03    0.38181E-01   -0.53584E-01 45496   0.918E+00    0.313E+00
DAV:   3    -0.445241665013E+03   -0.10644E-02   -0.15514E-01 46128   0.386E+00    0.173E+00
DAV:   4    -0.445241035235E+03    0.62978E-03   -0.30777E-02 43320   0.254E+00    0.509E-01
DAV:   5    -0.445241311116E+03   -0.27588E-03   -0.56634E-03 44776   0.105E+00    0.315E-01
DAV:   6    -0.445241374518E+03   -0.63402E-04   -0.13791E-03 45208   0.433E-01    0.119E-01
DAV:   7    -0.445241421838E+03   -0.47320E-04   -0.36235E-04 45688   0.235E-01    0.538E-02
DAV:   8    -0.445241419145E+03    0.26931E-05   -0.60693E-05 28496   0.934E-02
   1 F= -.44524142E+03 E0= -.44523664E+03  d E =-.955585E-02
  in kB      98.08089   101.91833   101.62707    -0.18188    -0.03714     0.09686
  external pressure =      100.54 kB  Pullay stress =        0.00 kB

S2 at 10.5 GPa, as DFT relaxed it:
Cm; a 16.442, b 3.117, c 20.412, α 90.0, β 106.8, γ 90.0
Na 2a 0.706 0.000 0.991
Na 2a 0.390 0.000 0.728
Na 2a 0.539 0.500 0.990
Na 2a 0.716 0.000 0.727
Na 2a 0.872 0.500 0.992
Na 2a 0.524 0.500 0.256
In 2a 0.713 0.500 0.858
In 2a 0.197 0.000 0.123
In 2a 0.546 0.000 0.854
In 2a 0.530 0.000 0.122
In 2a 0.880 0.000 0.858
In 2a 0.366 0.500 0.127
Ag 2a 0.272 0.500 0.500
Ag 2a 0.213 0.000 0.275
Ag 2a 0.621 0.500 0.474
Ag 2a 0.494 0.000 0.379
Ag 2a 0.319 0.000 0.403
Ag 2a 0.585 0.000 0.581
Hg 2a 0.657 0.000 0.367
Hg 2a 0.545 0.500 0.686
Hg 2a 0.454 0.500 0.486
Hg 2a 0.736 0.500 0.610
Hg 2a 0.403 0.000 0.593
Hg 2a 0.364 0.500 0.297
O 2a 0.622 0.500 0.917
O 2a 0.288 0.000 0.065
O 2a 0.105 0.000 0.181
O 2a 0.638 0.000 0.799
O 2a 0.957 0.500 0.916
O 2a 0.120 0.500 0.062
O 2a 0.445 0.000 0.185
O 2a 0.466 0.500 0.796
O 2a 0.791 0.000 0.918
O 2a 0.453 0.500 0.063
O 2a 0.273 0.500 0.182
O 2a 0.802 0.500 0.796
Na has 3 or 6 O at 2.21–2.36 Å; In has 6 O at 2.13–2.20 Å; Ag has 0 or 1 O at 2.20 Å; Hg has 0 to 3 O at 2.40–2.89 Å; Ag–Ag contacts of 2.69 Å.

VASP's OSZICAR for S2 at 10.5 GPa, and the stress from its OUTCAR, to which the script adds a correction for the finite basis (the Pulay stress):
       N       E                     dE             d eps       ncg     rms          rms(c)
DAV:   1    -0.668693383653E+03   -0.66869E+03   -0.85294E+00 43476   0.329E+01    0.827E+00
DAV:   2    -0.668236265524E+03    0.45712E+00   -0.62618E+00 46236   0.232E+01    0.806E+00
DAV:   3    -0.668122900613E+03    0.11336E+00   -0.11551E+00 47004   0.973E+00    0.368E+00
DAV:   4    -0.668132269351E+03   -0.93687E-02   -0.21311E-01 48144   0.467E+00    0.306E+00
DAV:   5    -0.668125981448E+03    0.62879E-02   -0.50735E-02 45024   0.450E+00    0.768E-01
DAV:   6    -0.668125022829E+03    0.95862E-03   -0.31412E-02 47136   0.190E+00    0.389E-01
DAV:   7    -0.668125556599E+03   -0.53377E-03   -0.86148E-03 48240   0.864E-01    0.430E-01
DAV:   8    -0.668125677489E+03   -0.12089E-03   -0.84148E-04 48144   0.260E-01    0.472E-01
DAV:   9    -0.668125719332E+03   -0.41843E-04   -0.29875E-04 43380   0.415E-01    0.361E-01
DAV:  10    -0.668125695185E+03    0.24147E-04   -0.51699E-04 40668   0.754E-01    0.247E-01
DAV:  11    -0.668125642914E+03    0.52271E-04   -0.28855E-04 45708   0.155E-01    0.201E-01
DAV:  12    -0.668125628699E+03    0.14215E-04   -0.14162E-05 20244   0.904E-02    0.172E-01
DAV:  13    -0.668125572760E+03    0.55940E-04   -0.15817E-04 38700   0.249E-01    0.371E-02
DAV:  14    -0.668125578884E+03   -0.61246E-05   -0.38847E-05 21228   0.101E-01
   1 F= -.66812558E+03 E0= -.66811608E+03  d E =-.189989E-01
  in kB     100.69161   100.98848   100.61081    -0.00000    -0.00000    -0.06427
  external pressure =      100.76 kB  Pullay stress =        0.00 kB

S1 at 10.5 GPa, as DFT relaxed it:
Cm; a 16.432, b 3.119, c 20.387, α 90.0, β 106.6, γ 90.0
Na 2a 0.207 0.500 0.991
Na 2a 0.893 0.500 0.729
Na 2a 0.040 0.000 0.990
Na 2a 0.219 0.500 0.727
Na 2a 0.373 0.000 0.992
Na 2a 0.025 0.000 0.255
In 2a 0.215 0.000 0.858
In 2a 0.699 0.500 0.123
In 2a 0.048 0.500 0.855
In 2a 0.031 0.500 0.121
In 2a 0.381 0.500 0.859
In 2a 0.867 0.000 0.128
Ag 2a 0.777 0.000 0.499
Ag 2a 0.713 0.500 0.275
Ag 2a 0.125 0.000 0.475
Ag 2a 0.859 0.000 0.293
Ag 2a 0.825 0.500 0.400
Ag 2a 0.089 0.500 0.582
Hg 2a 0.163 0.500 0.369
Hg 2a 0.048 0.000 0.687
Hg 2a 0.957 0.000 0.489
Hg 2a 0.991 0.500 0.371
Hg 2a 0.240 0.000 0.610
Hg 2a 0.906 0.500 0.594
O 2a 0.124 0.000 0.917
O 2a 0.790 0.500 0.065
O 2a 0.606 0.500 0.181
O 2a 0.140 0.500 0.799
O 2a 0.959 0.500 0.917
O 2a 0.622 0.000 0.063
O 2a 0.946 0.500 0.185
O 2a 0.969 0.000 0.796
O 2a 0.292 0.500 0.918
O 2a 0.953 0.000 0.063
O 2a 0.774 0.000 0.183
O 2a 0.304 0.000 0.796
Na has 3 or 6 O at 2.21–2.36 Å; In has 6 O at 2.13–2.20 Å; Ag has 0 or 1 O at 2.20–2.26 Å; Hg has 0 or 3 O at 2.82–2.89 Å; Ag–Ag contacts of 2.69 Å.

VASP's OSZICAR for S1 at 10.5 GPa, and the stress from its OUTCAR, to which the script adds a correction for the finite basis (the Pulay stress):
       N       E                     dE             d eps       ncg     rms          rms(c)
DAV:   1    -0.672562202454E+03   -0.67256E+03   -0.17495E+01 43992   0.761E+01    0.186E+01
DAV:   2    -0.668874421187E+03    0.36878E+01   -0.34147E+01 45516   0.614E+01    0.191E+01
DAV:   3    -0.668148753875E+03    0.72567E+00   -0.51881E+00 48348   0.178E+01    0.722E+00
DAV:   4    -0.668178234116E+03   -0.29480E-01   -0.85264E-01 47688   0.741E+00    0.599E+00
DAV:   5    -0.668146862015E+03    0.31372E-01   -0.13914E-01 47784   0.490E+00    0.373E+00
DAV:   6    -0.668129922551E+03    0.16939E-01   -0.10308E-01 48204   0.615E+00    0.387E-01
DAV:   7    -0.668133855178E+03   -0.39326E-02   -0.59179E-02 46248   0.165E+00    0.594E-01
DAV:   8    -0.668134514330E+03   -0.65915E-03   -0.77192E-03 48504   0.742E-01    0.592E-01
DAV:   9    -0.668134581538E+03   -0.67208E-04   -0.83940E-04 48576   0.208E-01    0.612E-01
DAV:  10    -0.668134590194E+03   -0.86552E-05   -0.14052E-04 36900   0.128E-01    0.603E-01
DAV:  11    -0.668135366773E+03   -0.77658E-03   -0.20062E-03 37476   0.797E-01    0.897E-01
DAV:  12    -0.668134340387E+03    0.10264E-02   -0.29139E-03 41148   0.130E+00    0.418E-01
DAV:  13    -0.668137566178E+03   -0.32258E-02   -0.15121E-02 43836   0.249E+00    0.126E+00
DAV:  14    -0.668134587063E+03    0.29791E-02   -0.60234E-03 45984   0.136E+00    0.744E-01
DAV:  15    -0.668134626876E+03   -0.39813E-04   -0.91804E-04 46764   0.212E-01    0.697E-01
DAV:  16    -0.668133951069E+03    0.67581E-03   -0.11866E-03 44556   0.749E-01    0.306E-01
DAV:  17    -0.668133923969E+03    0.27100E-04   -0.10596E-03 47880   0.326E-01    0.983E-02
DAV:  18    -0.668133948943E+03   -0.24974E-04   -0.15970E-04 40200   0.108E-01    0.714E-02
DAV:  19    -0.668133956043E+03   -0.71001E-05   -0.35922E-05 21072   0.464E-02
   1 F= -.66813396E+03 E0= -.66812735E+03  d E =-.132069E-01
  in kB     101.30919   101.42148   102.12996     0.00000    -0.00000    -0.16069
  external pressure =      101.62 kB  Pullay stress =        0.00 kB

Ag5Hg8 at 10.5 GPa, as DFT relaxed it:
C2/c; a 9.739, b 5.191, c 18.576, α 90.0, β 92.1, γ 90.0
Ag 8f 0.659 0.824 0.941
Ag 4e 0.000 0.659 0.750
Ag 8f 0.808 0.817 0.636
Hg 8f 0.533 0.350 0.170
Hg 8f 0.731 0.168 0.288
Hg 8f 0.882 0.158 0.985
Hg 8f 0.576 0.142 0.596
Ag has 12 neighbours at 2.85–3.06 Å; Hg has 12 neighbours at 2.82–3.10 Å.

VASP's OSZICAR for Ag5Hg8 at 10.5 GPa, and the stress from its OUTCAR, to which the script adds a correction for the finite basis (the Pulay stress):
       N       E                     dE             d eps       ncg     rms          rms(c)
DAV:   1    -0.964249789475E+03   -0.96425E+03   -0.67340E+00 24584   0.159E+01    0.656E+00
DAV:   2    -0.964155457841E+03    0.94332E-01   -0.70832E-01 30728   0.481E+00    0.308E+00
DAV:   3    -0.964147045056E+03    0.84128E-02   -0.12826E-01 28824   0.156E+00    0.882E-01
DAV:   4    -0.964145718504E+03    0.13266E-02   -0.76042E-03 24448   0.705E-01    0.435E-01
DAV:   5    -0.964145587748E+03    0.13076E-03   -0.22377E-03 27976   0.279E-01    0.199E-01
DAV:   6    -0.964145389223E+03    0.19852E-03   -0.53393E-04 28312   0.988E-02    0.663E-02
DAV:   7    -0.964145397828E+03   -0.86044E-05   -0.15300E-05 13064   0.267E-02    0.396E-02
DAV:   8    -0.964145419933E+03   -0.22105E-04   -0.15461E-05 12288   0.180E-02    0.106E-02
DAV:   9    -0.964145427158E+03   -0.72254E-05   -0.58473E-06 10632   0.192E-02
   1 F= -.96414543E+03 E0= -.96413196E+03  d E =-.269353E-01
  in kB     116.32585    92.44769    87.93907     0.00000     0.00000     1.04743
  external pressure =       98.90 kB  Pullay stress =        0.00 kB

Ag5Hg3 at 10.5 GPa, as DFT relaxed it:
Immm; a 4.001, b 4.072, c 16.690, α 90.0, β 90.0, γ 90.0
Ag 4j 0.500 0.000 0.750
Ag 4i 0.000 0.000 0.874
Ag 2d 0.000 0.500 0.000
Hg 2b 0.500 0.000 0.000
Hg 4i 0.500 0.500 0.871
Ag has 12 neighbours at 2.84–2.94 Å; Hg has 12 neighbours at 2.84–2.97 Å.

VASP's OSZICAR for Ag5Hg3 at 10.5 GPa, and the stress from its OUTCAR, to which the script adds a correction for the finite basis (the Pulay stress):
       N       E                     dE             d eps       ncg     rms          rms(c)
DAV:   1    -0.239453463613E+03   -0.23945E+03   -0.22851E+00 29716   0.144E+01    0.294E+00
DAV:   2    -0.239421092394E+03    0.32371E-01   -0.25264E-01 35236   0.535E+00    0.137E+00
DAV:   3    -0.239418318949E+03    0.27734E-02   -0.21458E-02 33372   0.117E+00    0.536E-01
DAV:   4    -0.239417634420E+03    0.68453E-03   -0.15886E-03 31428   0.483E-01    0.135E-01
DAV:   5    -0.239417641463E+03   -0.70426E-05   -0.23760E-04 36652   0.180E-01    0.587E-02
DAV:   6    -0.239417633078E+03    0.83846E-05   -0.35356E-05 31004   0.632E-02    0.227E-02
DAV:   7    -0.239417639863E+03   -0.67844E-05   -0.41183E-06 16348   0.202E-02    0.127E-02
DAV:   8    -0.239417645150E+03   -0.52874E-05   -0.26374E-06 14132   0.187E-02    0.237E-03
DAV:   9    -0.239417646667E+03   -0.15169E-05   -0.13556E-06 13780   0.137E-02
   1 F= -.23941765E+03 E0= -.23941129E+03  d E =-.127159E-01
  in kB     100.89857    97.65218    97.06332     0.00000     0.00000     0.00000
  external pressure =       98.54 kB  Pullay stress =        0.00 kB

NaInO2 at 10.5 GPa, as DFT relaxed it:
R-3m; a 3.165, b 3.165, c 15.543, α 90.0, β 90.0, γ 120.0
Na 3b 0.333 0.667 0.167
In 3a 0.000 0.000 0.000
O 6c 0.000 0.000 0.258
Na has 6 O at 2.32 Å; In has 6 O at 2.17 Å.

VASP's OSZICAR for NaInO2 at 10.5 GPa, and the stress from its OUTCAR, to which the script adds a correction for the finite basis (the Pulay stress):
       N       E                     dE             d eps       ncg     rms          rms(c)
DAV:   1    -0.447871450517E+02   -0.44787E+02   -0.43088E-01 12232   0.233E+01    0.264E+00
DAV:   2    -0.446917528759E+02    0.95392E-01   -0.17636E-01 13864   0.187E+01    0.115E+00
DAV:   3    -0.446949036795E+02   -0.31508E-02   -0.34700E-02 12896   0.208E+00    0.165E+00
DAV:   4    -0.446947070215E+02    0.19666E-03   -0.16495E-03 13056   0.188E+00    0.260E+00
DAV:   5    -0.446952199631E+02   -0.51294E-03   -0.31433E-03 12104   0.308E+00    0.299E-01
DAV:   6    -0.446952263647E+02   -0.64016E-05   -0.37336E-04 13544   0.197E-01    0.100E-01
DAV:   7    -0.446952251513E+02    0.12134E-05   -0.41887E-06 10144   0.336E-02    0.712E-02
DAV:   8    -0.446952221252E+02    0.30261E-05   -0.34303E-06 10048   0.862E-02    0.213E-03
DAV:   9    -0.446952234508E+02   -0.13255E-05   -0.38481E-07  5920   0.169E-02    0.395E-03
DAV:  10    -0.446952235849E+02   -0.13411E-06   -0.21595E-07  6424   0.189E-02
   1 F= -.44695224E+02 E0= -.44695224E+02  d E =-.950396E-39
  in kB     104.47560   104.47560   100.20267     0.00000    -0.00000     0.00000
  external pressure =      103.05 kB  Pullay stress =        0.00 kB
